# More states and competing phases in DFT: Zn5SbSe4SCl3

DFT here is VASP in r²SCAN+rVV10.

Se, as DFT relaxed it:
P3221; a 4.321, b 4.321, c 5.025, α 90.0, β 90.0, γ 120.0
Se 3b 0.227 0.000 0.167
Se–Se contacts of 2.39 Å.

The relaxation of Se on the coarser k-mesh, printed by the script:
step  energy/eV  volume/Å³  force/(eV/Å)  pressure/GPa  cycles
   1  -42.43173     93.942        0.1435        -0.918       8
   2  -42.44611     92.073        0.1413        -0.785      10
   3  -42.48799      84.55        0.1591        -0.016      11
   4  -42.49432     79.294        0.0917         0.729      10
   5   -42.4967     81.234        0.0034         0.011      10

VASP's OSZICAR for Se, on the final 9×9×7 k-mesh:
       N       E                     dE             d eps       ncg     rms          rms(c)
DAV:   1    -0.424946337208E+02   -0.42495E+02   -0.27271E-01  3408   0.328E+00    0.180E-01
DAV:   2    -0.424967003051E+02   -0.20666E-02   -0.12193E-02  4392   0.531E-01    0.134E-01
DAV:   3    -0.424969755000E+02   -0.27519E-03   -0.60972E-04  3792   0.162E-01    0.247E-02
DAV:   4    -0.424969859572E+02   -0.10457E-04   -0.82491E-05  4392   0.472E-02    0.141E-02
DAV:   5    -0.424969899570E+02   -0.39999E-05   -0.12742E-05  3912   0.255E-02    0.354E-03
DAV:   6    -0.424969902248E+02   -0.26780E-06   -0.15070E-06  3768   0.547E-03
   1 F= -.42496990E+02 E0= -.42496990E+02  d E =-.401412E-13

SbSe2, as DFT relaxed it:
C2/m; a 16.220, b 4.062, c 12.236, α 90.0, β 124.4, γ 90.0
Sb 4i 0.315 0.000 0.928
Sb 4i 0.120 0.500 0.422
Se 4i 0.969 0.000 0.068
Se 4i 0.088 0.000 0.560
Se 4i 0.834 0.500 0.153
Se 4i 0.292 0.500 0.650
Sb has 5 Se at 2.60–2.90 Å; Se–Se contacts of 2.37–2.38 Å.

The relaxation of SbSe2 on the coarser k-mesh, printed by the script:
step   energy/eV  volume/Å³  force/(eV/Å)  pressure/GPa  cycles
   1  -217.37102    353.305        0.1062        -0.764      10
   2  -217.41322    346.248        0.1031        -0.509       9
   3  -217.44863    338.708        0.0821        -0.249      11
   4   -217.4596    330.521        0.0278         0.111      11
   5  -217.46034    331.889        0.0315         0.012      11
   6   -217.4607    332.532        0.0128         0.014       8

VASP's OSZICAR for SbSe2, on the final 6×3×3 k-mesh:
       N       E                     dE             d eps       ncg     rms          rms(c)
DAV:   1    -0.217532100220E+03   -0.21753E+03   -0.25333E+00  5888   0.171E+01    0.116E+00
DAV:   2    -0.217507990818E+03    0.24109E-01   -0.22611E-01  6456   0.697E+00    0.710E-01
DAV:   3    -0.217514890294E+03   -0.68995E-02   -0.54983E-02  6760   0.184E+00    0.451E-01
DAV:   4    -0.217516640640E+03   -0.17503E-02   -0.61032E-03  6096   0.144E+00    0.190E-01
DAV:   5    -0.217516527823E+03    0.11282E-03   -0.16788E-03  6536   0.451E-01    0.324E-02
DAV:   6    -0.217516582125E+03   -0.54302E-04   -0.17989E-04  5992   0.217E-01    0.284E-02
DAV:   7    -0.217516557540E+03    0.24585E-04   -0.66145E-06  3208   0.473E-02    0.557E-03
DAV:   8    -0.217516557981E+03   -0.44079E-06   -0.20547E-06  2712   0.560E-02
   1 F= -.21751656E+03 E0= -.21751656E+03  d E =-.442592E-23

Zn3Se2S, as DFT relaxed it:
Cc; a 6.802, b 11.784, c 6.798, α 90.0, β 109.4, γ 90.0
Zn 4a 0.370 0.577 0.626
Zn 4a 0.367 0.743 0.113
Zn 4a 0.851 0.583 0.112
Se 4a 0.489 0.916 0.993
Se 4a 0.488 0.748 0.493
S 4a 0.988 0.919 0.492
Zn has 4 Se/S at 2.33–2.45 Å.

The relaxation of Zn3Se2S on the coarser k-mesh, printed by the script:
step   energy/eV  volume/Å³  force/(eV/Å)  pressure/GPa  cycles
   1  -133.69858    259.627        0.0592        -0.921      10
   2  -133.70363    254.469        0.0593         0.665      13
   3  -133.70846     256.54        0.0041         0.114      15
   4  -133.70829    256.949        0.0006         0.068      16

VASP's OSZICAR for Zn3Se2S, on the final 4×4×4 k-mesh:
       N       E                     dE             d eps       ncg     rms          rms(c)
DAV:   1    -0.133761637348E+03   -0.13376E+03   -0.31156E+00  5568   0.255E+01    0.189E+00
DAV:   2    -0.133711471600E+03    0.50166E-01   -0.45154E-01  5000   0.284E+01    0.988E-01
DAV:   3    -0.133723170261E+03   -0.11699E-01   -0.11056E-01  5240   0.927E+00    0.551E-01
DAV:   4    -0.133722961193E+03    0.20907E-03   -0.20539E-02  5136   0.644E+00    0.258E-01
DAV:   5    -0.133723086451E+03   -0.12526E-03   -0.64448E-03  6032   0.245E+00    0.756E-02
DAV:   6    -0.133723008360E+03    0.78091E-04   -0.29248E-03  4984   0.162E+00    0.307E-02
DAV:   7    -0.133723043371E+03   -0.35011E-04   -0.55103E-04  4864   0.755E-01    0.182E-02
DAV:   8    -0.133723014343E+03    0.29028E-04   -0.10650E-04  5232   0.394E-01    0.448E-03
DAV:   9    -0.133723011246E+03    0.30969E-05   -0.30684E-05  4448   0.113E-01
   1 F= -.13372301E+03 E0= -.13372301E+03  d E =-.876452E-19

Zn5SeS4, as DFT relaxed it:
I-4m2; a 3.836, b 3.836, c 27.036, α 90.0, β 90.0, γ 90.0
Zn 4f 0.500 0.000 0.554
Zn 4f 0.000 0.500 0.848
Zn 2c 0.500 0.000 0.750
Se 2b 0.500 0.500 0.000
S 4e 0.000 0.000 0.897
S 4e 0.500 0.500 0.799
Zn has 4 Se/S at 2.33–2.42 Å.

The relaxation of Zn5SeS4 on the coarser k-mesh, printed by the script:
step  energy/eV  volume/Å³  force/(eV/Å)  pressure/GPa  cycles
   1  -97.31409    201.928         0.035        -0.807      11
   2  -97.31834    197.916        0.0296         1.075      12
   3  -97.32168    199.556        0.0011           0.1      13
   4  -97.32162    199.229        0.0003          0.02      12
   5   -97.3133    196.899        0.0017         1.187      15
   6  -97.32091    198.678        0.0005         0.472      13
   7  -97.32129    198.895        0.0003         0.349      19

VASP's OSZICAR for Zn5SeS4, on the final 6×6×2 k-mesh:
       N       E                     dE             d eps       ncg     rms          rms(c)
DAV:   1    -0.974008766094E+02   -0.97401E+02   -0.27806E+00  4184   0.339E+01    0.231E+00
DAV:   2    -0.973259524127E+02    0.74924E-01   -0.68769E-01  3792   0.323E+01    0.122E+00
DAV:   3    -0.973360736067E+02   -0.10121E-01   -0.10116E-01  3872   0.107E+01    0.722E-01
DAV:   4    -0.973355854402E+02    0.48817E-03   -0.17814E-02  3728   0.818E+00    0.185E-01
DAV:   5    -0.973355121637E+02    0.73277E-04   -0.52212E-03  4224   0.251E+00    0.373E-02
DAV:   6    -0.973355757689E+02   -0.63605E-04   -0.14136E-03  4032   0.103E+00    0.158E-02
DAV:   7    -0.973356121476E+02   -0.36379E-04   -0.31764E-04  3864   0.571E-01    0.855E-03
DAV:   8    -0.973356137648E+02   -0.16172E-05   -0.43624E-05  3272   0.434E-01    0.489E-03
DAV:   9    -0.973356194602E+02   -0.56954E-05   -0.11174E-05  2656   0.994E-02    0.229E-03
DAV:  10    -0.973356185014E+02    0.95874E-06   -0.12736E-06  1896   0.420E-02
   1 F= -.97335619E+02 E0= -.97335619E+02  d E =-.581536E-18

Zn3SeS2, as DFT relaxed it:
Cc; a 6.685, b 11.583, c 6.681, α 90.0, β 109.4, γ 90.0
Zn 4a 0.144 0.090 0.392
Zn 4a 0.141 0.257 0.879
Zn 4a 0.626 0.083 0.878
Se 4a 0.512 0.415 0.507
S 4a 0.013 0.417 0.008
S 4a 0.011 0.253 0.508
Zn has 4 Se/S at 2.32–2.44 Å.

The relaxation of Zn3SeS2 on the coarser k-mesh, printed by the script:
step   energy/eV  volume/Å³  force/(eV/Å)  pressure/GPa  cycles
   1  -121.61779    247.131         0.068        -0.775      12
   2  -121.62409    242.221        0.0666         0.628      14
   3  -121.62865    243.954        0.0022         0.123      14

VASP's OSZICAR for Zn3SeS2, on the final 4×4×4 k-mesh:
       N       E                     dE             d eps       ncg     rms          rms(c)
DAV:   1    -0.121670837834E+03   -0.12167E+03   -0.30423E+00  5552   0.174E+01    0.220E+00
DAV:   2    -0.121633683015E+03    0.37155E-01   -0.49153E-01  4952   0.226E+01    0.125E+00
DAV:   3    -0.121640775206E+03   -0.70922E-02   -0.65372E-02  5688   0.719E+00    0.789E-01
DAV:   4    -0.121640904957E+03   -0.12975E-03   -0.11391E-02  5136   0.569E+00    0.147E-01
DAV:   5    -0.121640634998E+03    0.26996E-03   -0.37665E-03  5408   0.293E+00    0.358E-02
DAV:   6    -0.121640741281E+03   -0.10628E-03   -0.13777E-03  5552   0.662E-01    0.197E-02
DAV:   7    -0.121640740315E+03    0.96609E-06   -0.19560E-04  5696   0.558E-01    0.761E-03
DAV:   8    -0.121640739495E+03    0.82002E-06   -0.38258E-05  4904   0.234E-01    0.304E-03
DAV:   9    -0.121640741231E+03   -0.17356E-05   -0.45447E-06  2448   0.492E-02
   1 F= -.12164074E+03 E0= -.12164074E+03  d E =-.579987E-18

Zn5Se4S, as DFT relaxed it:
R3m; a 3.958, b 3.958, c 48.407, α 90.0, β 90.0, γ 120.0
Zn 3a 0.667 0.333 0.331
Zn 3a 0.333 0.667 0.269
Zn 3a 0.000 0.000 0.201
Zn 3a 0.667 0.333 0.133
Zn 3a 0.333 0.667 0.066
Se 3a 0.333 0.667 0.218
Se 3a 0.000 0.000 0.151
Se 3a 0.667 0.333 0.083
Se 3a 0.333 0.667 0.015
S 3a 0.667 0.333 0.283
Zn has 4 Se/S at 2.33–2.45 Å.

The relaxation of Zn5Se4S on the coarser k-mesh, printed by the script:
step   energy/eV  volume/Å³  force/(eV/Å)  pressure/GPa  cycles
   1  -115.38637    220.879        0.0693        -0.901      10
   2    -115.389    216.491        0.0671          0.69      13
   3   -115.3932    218.414        0.0021         0.117      13
   4  -115.39291    218.908        0.0005        -0.078      17

VASP's OSZICAR for Zn5Se4S, on the final 7×7×2 k-mesh:
       N       E                     dE             d eps       ncg     rms          rms(c)
DAV:   1    -0.115491660973E+03   -0.11549E+03   -0.24882E+00  6320   0.280E+01    0.184E+00
DAV:   2    -0.115421788250E+03    0.69873E-01   -0.57967E-01  5448   0.290E+01    0.702E-01
DAV:   3    -0.115432182552E+03   -0.10394E-01   -0.92066E-02  5744   0.105E+01    0.421E-01
DAV:   4    -0.115431794926E+03    0.38763E-03   -0.13813E-02  5664   0.616E+00    0.207E-01
DAV:   5    -0.115432036237E+03   -0.24131E-03   -0.58426E-03  6616   0.150E+00    0.566E-02
DAV:   6    -0.115431961070E+03    0.75167E-04   -0.13916E-03  5928   0.153E+00    0.190E-02
DAV:   7    -0.115431980614E+03   -0.19544E-04   -0.37471E-04  5864   0.529E-01    0.982E-03
DAV:   8    -0.115431986462E+03   -0.58480E-05   -0.35505E-05  5064   0.279E-01    0.320E-03
DAV:   9    -0.115431989454E+03   -0.29920E-05   -0.31153E-06  2968   0.887E-02
   1 F= -.11543199E+03 E0= -.11543199E+03  d E =-.397480E-14

Zn4Se3S, as DFT relaxed it:
R3m; a 3.944, b 3.944, c 38.619, α 90.0, β 90.0, γ 120.0
Zn 3a 0.667 0.333 0.273
Zn 3a 0.000 0.000 0.188
Zn 3a 0.333 0.667 0.103
Zn 3a 0.667 0.333 0.018
Se 3a 0.000 0.000 0.252
Se 3a 0.333 0.667 0.167
Se 3a 0.667 0.333 0.082
S 3a 0.000 0.000 0.000
Zn has 4 Se/S at 2.32–2.45 Å.

The relaxation of Zn4Se3S on the coarser k-mesh, printed by the script:
step  energy/eV  volume/Å³  force/(eV/Å)  pressure/GPa  cycles
   1  -91.09412    175.353        0.0784        -0.643      10
   2   -91.0956    171.869        0.0759          0.79      14
   3   -91.0995    173.445        0.0066         0.105      14

VASP's OSZICAR for Zn4Se3S, on the final 7×7×2 k-mesh:
       N       E                     dE             d eps       ncg     rms          rms(c)
DAV:   1    -0.911989512606E+02   -0.91199E+02   -0.20409E+00  5404   0.325E+01    0.186E+00
DAV:   2    -0.911179795938E+02    0.80972E-01   -0.60063E-01  4848   0.303E+01    0.663E-01
DAV:   3    -0.911269765236E+02   -0.89969E-02   -0.82435E-02  4856   0.112E+01    0.425E-01
DAV:   4    -0.911264219992E+02    0.55452E-03   -0.13070E-02  5064   0.650E+00    0.236E-01
DAV:   5    -0.911267405763E+02   -0.31858E-03   -0.52527E-03  5952   0.144E+00    0.676E-02
DAV:   6    -0.911265936734E+02    0.14690E-03   -0.17941E-03  4660   0.251E+00    0.264E-02
DAV:   7    -0.911266121044E+02   -0.18431E-04   -0.58726E-04  5420   0.559E-01    0.192E-02
DAV:   8    -0.911266197040E+02   -0.75996E-05   -0.60633E-05  4760   0.302E-01    0.476E-03
DAV:   9    -0.911266186282E+02    0.10758E-05   -0.14370E-05  3524   0.891E-02
   1 F= -.91126619E+02 E0= -.91126619E+02  d E =-.464295E-11

Zn4SeS3, as DFT relaxed it:
R3m; a 3.846, b 3.846, c 37.682, α 90.0, β 90.0, γ 120.0
Zn 3a 0.000 0.000 0.065
Zn 3a 0.667 0.333 0.147
Zn 3a 0.333 0.667 0.228
Zn 3a 0.000 0.000 0.310
Se 3a 0.000 0.000 0.000
S 3a 0.667 0.333 0.085
S 3a 0.333 0.667 0.167
S 3a 0.000 0.000 0.248
Zn has 4 Se/S at 2.32–2.44 Å.

The relaxation of Zn4SeS3 on the coarser k-mesh, printed by the script:
step  energy/eV  volume/Å³  force/(eV/Å)  pressure/GPa  cycles
   1  -79.02048    162.721        0.0935        -0.726      10
   2  -79.02249    159.488        0.0901         0.837      16
   3  -79.02605    160.899        0.0023         0.145      13

VASP's OSZICAR for Zn4SeS3, on the final 7×7×2 k-mesh:
       N       E                     dE             d eps       ncg     rms          rms(c)
DAV:   1    -0.791317385473E+02   -0.79132E+02   -0.24123E+00  5528   0.424E+01    0.220E+00
DAV:   2    -0.790380198946E+02    0.93719E-01   -0.73704E-01  4832   0.350E+01    0.102E+00
DAV:   3    -0.790484390719E+02   -0.10419E-01   -0.88055E-02  5104   0.940E+00    0.655E-01
DAV:   4    -0.790482849623E+02    0.15411E-03   -0.16556E-02  5136   0.814E+00    0.205E-01
DAV:   5    -0.790481234569E+02    0.16151E-03   -0.56959E-03  5832   0.283E+00    0.490E-02
DAV:   6    -0.790481151816E+02    0.82752E-05   -0.12600E-03  5576   0.127E+00    0.147E-02
DAV:   7    -0.790481570843E+02   -0.41903E-04   -0.29924E-04  5368   0.391E-01    0.815E-03
DAV:   8    -0.790481669506E+02   -0.98663E-05   -0.21742E-05  3816   0.236E-01    0.439E-03
DAV:   9    -0.790481724868E+02   -0.55362E-05   -0.38714E-06  2516   0.434E-02    0.258E-03
DAV:  10    -0.790481719420E+02    0.54478E-06   -0.20962E-06  2108   0.955E-02
   1 F= -.79048172E+02 E0= -.79048172E+02  d E =-.373846E-14
